# Adsorption by DFT for F1-1: LuTiFeIrPt

Its self-consistent runs, the preliminary ones and those for corrections included. Energies and band edges depend on the cutoff and k-points, and different programs and functionals share no zero. A gap that is reported also takes in k-points off these meshes
| Program | Functional | Cutoff (eV) | Cell | Å³/atom | k-points | Energy (eV) | Band edges on its mesh (eV) | Pressure (GPa) | Largest force (eV/Å) |
| --- | --- | --- | --- | --- | --- | --- | --- | --- | --- |
| Our DFT code | r2scan+rvv10 (spin) | 500 | Lu2Ti2Fe2Ir2Pt2 | 16.299 | 16 | −92426.44940 |  | 0.573 | 0.3549 |
| Our DFT code | r2scan+rvv10 (spin) | 500 | Lu2Ti2Fe2Ir2Pt2 | 16.238 | 67 | −92426.57474 |  | −0.003 | 0.0024 |
| Our DFT code | r2scan+rvv10 (spin) | 500 | Lu2Ti2Fe2Ir2Pt2 | 16.238 | 128 | −92426.57751 |  | −0.002 | 0.0074 |
| Our DFT code | r2scan+rvv10 (spin) | 500 | Lu2Pt2Ir2Ti2Fe2 | 34.119 | 35 | −92424.12885 |  | −0.730 | 0.0139 |
| Our DFT code | r2scan+rvv10 (spin) | 500 | Lu4Pt4Ir4Ti4Fe4H1 | 32.495 | 7 | −184864.69230 |  | −0.455 | 0.7002 |
| Our DFT code | r2scan+rvv10 (spin) | 500 | Lu4Pt4Ir4Ti4Fe4H1 | 32.495 | 7 | −184864.61303 |  | −0.516 | 0.4813 |
| Our DFT code | r2scan+rvv10 (spin) | 500 | Lu4Pt4Ir4Ti4Fe4H1 | 32.495 | 7 | −184864.11572 |  | −0.414 | 0.6095 |
| Our DFT code | r2scan+rvv10 (spin) | 500 | Lu4Pt4Ir4Ti4Fe4H1 | 32.495 | 7 | −184864.19392 |  | −0.268 | 0.6765 |
| Our DFT code | r2scan+rvv10 (spin) | 500 | Lu4Pt4Ir4Ti4Fe4H1 | 32.495 | 7 | −184864.18965 |  | −0.259 | 0.6872 |
| Our DFT code | r2scan+rvv10 (spin) | 500 | Lu4Pt4Ir4Ti4Fe4H1 | 32.495 | 9 | −184864.74327 |  | −0.348 | 0.1177 |
| Our DFT code | r2scan+rvv10 (spin) | 500 | Lu4Pt4Ir4Ti4Fe4H1 | 32.495 | 9 | −184864.64623 |  | −0.464 | 0.0938 |
| Our DFT code | r2scan+rvv10 (spin) | 500 | Lu4Pt4Ir4Ti4Fe4H1 | 32.495 | 21 | −184864.71881 |  | −0.308 | 0.1111 |
| Our DFT code | r2scan+rvv10 (spin) | 500 | Lu4Pt4Ir4Ti4Fe4 | 34.119 | 21 | −184848.25408 |  | −0.709 | 0.0264 |
| Our DFT code | r2scan+rvv10 | 500 | H2 | 975.000 | 1 | −31.80144 | −10.7585 0.1427 | 0.000 | 0.0074 |
